# The study of a defect for F1-1: Sc2SnI8

Its self-consistent runs, the preliminary ones and those for corrections included. Energies and band edges depend on the cutoff and k-points, and different programs and functionals share no zero. A gap that is reported also takes in k-points off these meshes
| Program | Functional | Cutoff (eV) | Cell | Å³/atom | k-points | Energy (eV) | Band edges on its mesh (eV) | Pressure (GPa) | Largest force (eV/Å) |
| --- | --- | --- | --- | --- | --- | --- | --- | --- | --- |
| Our DFT code | r2scan+rvv10 | 500 | Sc4Sn2I16 | 39.310 | 7 | −141073.82599 | 5.0573 7.0367 | −0.144 | 0.0240 |
| Our DFT code | r2scan+rvv10 | 500 | Sc4Sn2I16 | 38.980 | 7 | −141073.82930 | 5.1714 7.1341 | −0.000 | 0.0018 |
| Our DFT code | r2scan+rvv10 | 500 | Sc4Sn2I16 | 38.980 | 31 | −141073.82875 | 5.2318 7.1225 | 0.000 | 0.0019 |
| Our DFT code | r2scan (the frozen core as stored) | 500 | Sc4Sn2I16 | 38.980 | 7 | −141114.26527 | 5.1838 7.1536 | 0.711 | 0.0200 |
| Our DFT code | r2scan (the frozen core as stored) | 500 | Sc4Sn2I16 | 38.980 | 31 | −141114.26474 | 5.2425 7.1428 | 0.712 | 0.0203 |
| Our DFT code | r2scan (the frozen core as stored) | 500 | Sc4Sn2I16 | 38.980 | 31 | −141114.26474 | 5.2425 7.1428 |  |  |
| Our DFT code | hse06 (the frozen core as stored) | 500 | Sc4Sn2I16 | 38.980 | 4 | −140906.86086 | 4.9493 7.5834 |  |  |
| Our DFT code | r2scan (the frozen core as stored) | 500 | Sc4Sn2I16 | 38.980 | 14 | −141114.26469 | 5.2011 7.1366 | 0.712 | 0.0202 |
| VASP | r2scan | 330 | Sc4Sn2I16 | 38.980 | 14 | −514.06232 |  | 0.692 | 0.0074 |
| VASP | r2scan+rvv10 | 330 | Sc4Sn2I16 | 38.980 | 14 | −508.55625 |  | 0.089 | 0.0394 |
| Our DFT code | r2scan | 500 | Sc4Sn2I16 | 38.980 | 7 | −141114.27891 | 5.1847 7.1536 | 0.713 | 0.0194 |
| Our DFT code | r2scan | 500 | Sc4Sn2I16 | 38.980 | 31 | −141114.27837 | 5.2434 7.1428 | 0.713 | 0.0197 |
| Our DFT code | r2scan | 500 | Sc4Sn2I16 | 38.980 | 7 | −141114.27891 | 5.1847 7.1536 |  |  |
| Our DFT code | r2scan | 500 | Sc4Sn2I16 | 38.980 | 13 | −141114.27851 | 5.2255 7.1435 |  |  |
| VASP | r2scan+rvv10 | 330 | Sc2 | 24.910 | 100 | −22.16863 |  | −0.571 | 0.0000 |
| VASP | r2scan+rvv10 | 330 | Sn2 | 35.394 | 35 | −48.66989 |  | −1.021 | 0.0000 |
| Our DFT code | r2scan+rvv10 (spin) | 500 | Sc2I6 | 40.857 | 8 | −49446.79246 | 3.9714 6.4033 | −0.520 | 0.0252 |
| Our DFT code | r2scan+rvv10 | 500 | Sc2I6 | 38.089 | 5 | −49446.85791 | 4.8405 7.2074 | −0.053 | 0.0121 |
| Our DFT code | r2scan+rvv10 | 500 | Sc2I6 | 37.900 | 5 | −49446.86055 | 4.8985 7.2740 | −0.007 | 0.0006 |
| Our DFT code | r2scan+rvv10 | 500 | Sc2I6 | 37.900 | 30 | −49446.86072 | 4.8985 7.2259 | −0.007 | 0.0009 |
| Our DFT code | r2scan+rvv10 (spin) | 500 | Sn3I6 | 40.501 | 11 | −63270.26260 | 5.3263 7.3470 | −0.722 | 0.0424 |
| Our DFT code | r2scan+rvv10 | 500 | Sn3I6 | 38.307 | 11 | −63270.32169 | 6.0139 8.1410 | −0.026 | 0.0227 |
| Our DFT code | r2scan+rvv10 | 500 | Sn3I6 | 38.248 | 11 | −63270.32194 | 6.0311 8.1725 | 0.009 | 0.0113 |
| Our DFT code | r2scan+rvv10 | 500 | Sn3I6 | 38.248 | 36 | −63270.31049 | 6.0285 7.9532 | 0.031 | 0.0193 |
| Our DFT code | r2scan+rvv10 (spin) | 500 | Sn5I10 | 43.650 | 5 | −105450.44987 | 4.3028 6.4946 | −0.608 | 0.0416 |
| Our DFT code | r2scan+rvv10 | 500 | Sn5I10 | 40.508 | 5 | −105450.56933 | 5.3741 7.4275 | 0.006 | 0.0208 |
| Our DFT code | r2scan+rvv10 | 500 | Sn5I10 | 40.614 | 5 | −105450.57021 | 5.3226 7.3762 | 0.008 | 0.0008 |
| Our DFT code | r2scan+rvv10 | 500 | Sn5I10 | 40.614 | 19 | −105450.57971 | 5.3304 7.3764 | 0.001 | 0.0050 |
| Our DFT code | r2scan+rvv10 (spin) | 500 | Sn8I32 | 50.811 | 4 | −289138.80386 | 1.9757 4.3049 | −0.829 | 0.3375 |
| Our DFT code | r2scan+rvv10 | 500 | Sn8I32 | 44.730 | 2 | −289139.43767 | 3.4261 5.6102 | 0.010 | 0.0130 |
| Our DFT code | r2scan+rvv10 | 500 | Sn8I32 | 44.730 | 4 | −289139.44762 | 3.4259 5.6100 | 0.008 | 0.0132 |

Its other runs
| Program | Run | Functional | Cutoff or basis | Atoms | k-mesh | Charge | Energy (eV) | Levels round the gap (eV) |
| --- | --- | --- | --- | --- | --- | --- | --- | --- |
| VASP | supercell | pbesol | 300 eV | 66 | one point |  | −257.62113 | 2.240 2.456 4.191 4.220 |
| VASP | supercell | pbesol | 300 eV | 65 | one point | +1 | −257.56918 | 2.114 2.293 4.056 4.072 |
| VASP | supercell | pbesol | 300 eV | 65 | one point | +1 | −257.36822 | 2.157 2.346 3.931 3.963 |
| VASP | supercell | pbesol | 300 eV | 65 | one point | +1 | −257.31476 | 2.142 2.330 3.961 4.039 |
| VASP | supercell | pbesol | 300 eV | 65 | one point | -1 | −249.84532 | 2.276 3.832 4.053 4.074 |
| VASP | supercell | pbesol | 300 eV | 65 | one point | -1 | −249.84257 | 2.274 3.837 4.056 4.073 |
| VASP | supercell | pbesol | 300 eV | 65 | one point | -1 | −249.84353 | 2.273 3.834 4.055 4.074 |
| VASP | supercell | pbesol | 300 eV | 65 | one point | +1 | −257.57555 | 2.121 2.293 4.024 4.042 |
| VASP | supercell | pbesol | 300 eV | 65 | one point |  | −253.51866 | 2.289 4.049 4.070 4.138; 2.117 2.291 4.152 4.171 |
| VASP | supercell | pbesol | 300 eV | 65 | one point |  | −253.69865 | 2.267 3.347 4.049 4.070; 2.136 2.273 3.914 4.060 |
| VASP | supercell | pbesol | 300 eV | 65 | one point |  | −253.51401 | 2.291 4.059 4.075 4.149; 2.118 2.293 4.164 4.176 |
| VASP | supercell | r2scan+rvv10 | 330 eV | 66 | one point |  | −1525.67635 | 2.334 2.556 4.497 4.521 |
| VASP | supercell | r2scan+rvv10 | 330 eV | 65 | one point | +1 | −1502.90128 | 2.198 2.379 4.354 4.402 |
| VASP | supercell | r2scan+rvv10 | 330 eV | 65 | one point | -1 | −1494.92297 | 2.369 4.034 4.355 4.376 |
| VASP | supercell | r2scan+rvv10 | 330 eV | 65 | one point |  | −1499.05313 | 2.362 3.256 4.370 4.390; 2.216 2.371 4.281 4.383 |
| VASP | supercell | pbesol | 300 eV | 66 | one point |  | −257.61766 | 2.251 2.462 4.186 4.213 |
| VASP | supercell | r2scan+rvv10 | 330 eV | 65 | one point | +1 | −1502.16640 | 2.224 2.387 3.082 4.159 |
